# Tests for magnetic moments: Fe5Pd4O2F14

The nominal charges in Fe5Pd4O2F14 are Fe +2, Pd +2, O -2 and F -1.

Our DFT code, spin-polarised r²SCAN+U with U in eV of Fe 5.34, Pd 3.81, polymorph S2, seeded moments: free atoms (some lines and columns)
Crystal: 50 atoms, lattice volume = 681.079 Å³
Starting moments: Σ|m| = 60.64 μB on 46 of 50 sites
SCF iter   1: F=-103531.933619 eV  dr2=2.36e4  M=36.251 μB ∫|m|=36.430 μB
SCF iter   2: F=-122564.449243 eV  dr2=3.54e3  M=38.969 μB ∫|m|=45.170 μB
SCF iter  24: F=-125671.527450 eV  dr2=4.05e-1  M=48.444 μB ∫|m|=50.850 μB
SCF iter  46: F=-125671.850061 eV  dr2=1.36e-5  M=48.444 μB ∫|m|=50.829 μB
SCF converged after 46 iterations
Magnetization: 48.4444 μB (286.2222 up, 237.7778 down)
Absolute magnetization: 50.8328 μB (∫|ρ↑−ρ↓|, with the PAW one-centre terms)
E sigma→0 (E₀):  -125671.844766 eV

Our DFT code, spin-polarised r²SCAN+U with U in eV of Fe 5.34, Pd 3.81, polymorph S2, seeded moments: nominal charges (some lines and columns)
Crystal: 50 atoms, lattice volume = 681.079 Å³
Starting moments: Σ|m| = 57.84 μB on 46 of 50 sites
SCF iter   1: dr2=2.28e4  M=31.598 μB ∫|m|=31.913 μB
SCF iter   2: dr2=3.72e3  M=31.549 μB ∫|m|=42.264 μB
SCF iter  14: F=-125645.938532 eV  dr2=3.44e1  M=48.416 μB ∫|m|=48.968 μB
SCF iter  26: F=-125671.882708 eV  dr2=3.56e-6  M=48.444 μB ∫|m|=50.810 μB
SCF converged after 26 iterations
Magnetization: 48.4444 μB (286.2222 up, 237.7778 down)
Absolute magnetization: 50.8172 μB (∫|ρ↑−ρ↓|, with the PAW one-centre terms)
E sigma→0 (E₀):  -125671.876836 eV

Our DFT code, spin-polarised r²SCAN+U with U in eV of Fe 5.34, Pd 3.81, polymorph S2, seeded moments: last state (some lines and columns)
Crystal: 50 atoms, lattice volume = 681.079 Å³
Starting moments: Σ|m| = 48.61 μB on 42 of 50 sites
SCF iter   1: dr2=2.38e4  M=33.077 μB ∫|m|=33.548 μB
SCF iter   2: dr2=4.27e4  M=11.120 μB ∫|m|=15.104 μB
SCF iter  17: F=-125671.506009 eV  dr2=3.06e-1  M=49.333 μB ∫|m|=51.286 μB
SCF iter  33: F=-125671.721330 eV  dr2=7.06e-6  M=49.333 μB ∫|m|=51.264 μB
SCF converged after 33 iterations
Magnetization: 49.3333 μB (286.6667 up, 237.3333 down)
Absolute magnetization: 51.2489 μB (∫|ρ↑−ρ↓|, with the PAW one-centre terms)
E sigma→0 (E₀):  -125671.719381 eV

Our DFT code, spin-polarised r²SCAN+U with U in eV of Fe 5.57, Pd 4.5, polymorph S3, seeded moments: free atoms (some lines and columns)
Crystal: 50 atoms, lattice volume = 696.556 Å³
Starting moments: Σ|m| = 60.66 μB on 46 of 50 sites
SCF iter   1: F=-103490.013556 eV  dr2=2.36e4  M=34.623 μB ∫|m|=34.946 μB
SCF iter   2: F=-120262.805198 eV  dr2=5.87e3  M=37.553 μB ∫|m|=44.800 μB
SCF iter  12: F=-125669.299954 eV  dr2=7.14e-2  M=48.444 μB ∫|m|=49.905 μB
SCF iter  22: F=-125669.728634 eV  dr2=6.67e-7  M=48.444 μB ∫|m|=51.272 μB
SCF converged after 22 iterations
Magnetization: 48.4444 μB (286.2222 up, 237.7778 down)
Absolute magnetization: 51.2724 μB (∫|ρ↑−ρ↓|, with the PAW one-centre terms)
E sigma→0 (E₀):  -125669.723375 eV

Our DFT code, spin-polarised r²SCAN+U with U in eV of Fe 5.57, Pd 4.5, polymorph S3, seeded moments: nominal charges (some lines and columns)
Crystal: 50 atoms, lattice volume = 696.556 Å³
Starting moments: Σ|m| = 57.86 μB on 46 of 50 sites
SCF iter   1: dr2=2.33e4  M=33.053 μB ∫|m|=33.351 μB
SCF iter   2: dr2=5.80e3  M=35.049 μB ∫|m|=42.843 μB
SCF iter  14: F=-125623.870472 eV  dr2=6.25e1  M=48.412 μB ∫|m|=48.842 μB
SCF iter  27: F=-125669.727207 eV  dr2=5.27e-6  M=48.444 μB ∫|m|=51.266 μB
SCF converged after 27 iterations
Magnetization: 48.4444 μB (286.2222 up, 237.7778 down)
Absolute magnetization: 51.2667 μB (∫|ρ↑−ρ↓|, with the PAW one-centre terms)
E sigma→0 (E₀):  -125669.720447 eV

Our DFT code, spin-polarised r²SCAN+U with U in eV of Fe 5.57, Pd 4.5, polymorph S3, seeded moments: last state (some lines and columns)
Crystal: 50 atoms, lattice volume = 696.556 Å³
Starting moments: Σ|m| = 48.52 μB on 42 of 50 sites
SCF iter   1: dr2=2.34e4  M=31.538 μB ∫|m|=32.115 μB
SCF iter   2: dr2=5.75e3  M=35.906 μB ∫|m|=45.714 μB
SCF iter  11: F=-125665.379543 eV  dr2=4.96e0  M=48.767 μB ∫|m|=50.422 μB
SCF iter  21: F=-125669.613663 eV  dr2=9.27e-6  M=49.333 μB ∫|m|=51.567 μB
SCF converged after 21 iterations
Magnetization: 49.3333 μB (286.6667 up, 237.3333 down)
Absolute magnetization: 51.5552 μB (∫|ρ↑−ρ↓|, with the PAW one-centre terms)
E sigma→0 (E₀):  -125669.610520 eV

Our DFT code, spin-polarised r²SCAN+U with U in eV of Fe 5.28, Pd 4.6, polymorph S4, seeded moments: free atoms (some lines and columns)
Crystal: 50 atoms, lattice volume = 712.037 Å³
Starting moments: Σ|m| = 60.64 μB on 46 of 50 sites
SCF iter   1: F=-102930.630817 eV  dr2=2.43e4  M=33.170 μB ∫|m|=33.654 μB
SCF iter   2: F=-121550.470746 eV  dr2=4.60e3  M=30.153 μB ∫|m|=44.086 μB
SCF iter  12: F=-120524.451767 eV  dr2=5.26e3  M=28.035 μB ∫|m|=30.609 μB
SCF iter  23: F=-125670.367634 eV  dr2=1.19e-5  M=38.444 μB ∫|m|=50.482 μB
SCF converged after 23 iterations
Magnetization: 38.4444 μB (281.2222 up, 242.7778 down)
Absolute magnetization: 50.4897 μB (∫|ρ↑−ρ↓|, with the PAW one-centre terms)
E sigma→0 (E₀):  -125670.362262 eV

Our DFT code, spin-polarised r²SCAN+U with U in eV of Fe 5.28, Pd 4.6, polymorph S4, seeded moments: nominal charges (some lines and columns)
Crystal: 50 atoms, lattice volume = 712.037 Å³
Starting moments: Σ|m| = 57.84 μB on 46 of 50 sites
SCF iter   1: dr2=2.41e4  M=33.037 μB ∫|m|=33.440 μB
SCF iter   2: dr2=4.63e3  M=29.818 μB ∫|m|=42.180 μB
SCF iter  19: F=-125644.119926 eV  dr2=1.16e1  M=17.680 μB ∫|m|=28.843 μB
SCF iter  36: F=-125662.428021 eV  dr2=1.20e-6  M=12.329 μB ∫|m|=37.974 μB
SCF converged after 36 iterations
Magnetization: 12.3292 μB (268.1646 up, 255.8354 down)
Absolute magnetization: 39.4080 μB (∫|ρ↑−ρ↓|, with the PAW one-centre terms)
E sigma→0 (E₀):  -125662.417457 eV

Our DFT code, spin-polarised r²SCAN+U with U in eV of Fe 5.28, Pd 4.6, polymorph S4, seeded moments: last state (some lines and columns)
Crystal: 50 atoms, lattice volume = 712.037 Å³
Starting moments: Σ|m| = 48.32 μB on 42 of 50 sites
SCF iter   1: dr2=2.41e4  M=31.011 μB ∫|m|=31.759 μB
SCF iter   2: dr2=5.86e4  M=13.494 μB ∫|m|=14.142 μB
SCF iter  22: F=-125669.507606 eV  dr2=7.09e-1  M=49.333 μB ∫|m|=51.290 μB
SCF iter  43: F=-125670.157678 eV  dr2=4.67e-6  M=49.333 μB ∫|m|=51.525 μB
SCF converged after 43 iterations
Magnetization: 49.3333 μB (286.6667 up, 237.3333 down)
Absolute magnetization: 51.5130 μB (∫|ρ↑−ρ↓|, with the PAW one-centre terms)
E sigma→0 (E₀):  -125670.156385 eV

Our DFT code, spin-polarised r²SCAN+U with U in eV of Fe 5.67, Pd 4.07, polymorph S10, seeded moments: free atoms (some lines and columns)
Crystal: 50 atoms, lattice volume = 690.269 Å³
Starting moments: Σ|m| = 60.68 μB on 46 of 50 sites
SCF iter   1: F=-101753.536230 eV  dr2=2.54e4  M=33.927 μB ∫|m|=34.160 μB
SCF iter   2: F=-110373.304622 eV  dr2=1.61e4  M=31.165 μB ∫|m|=33.532 μB
SCF iter  41: F=-125670.136964 eV  dr2=3.96e-3  M=48.444 μB ∫|m|=51.103 μB
SCF iter  80: F=-125670.179392 eV  dr2=1.44e-5  M=48.444 μB ∫|m|=51.153 μB
SCF converged after 80 iterations
Magnetization: 48.4444 μB (286.2222 up, 237.7778 down)
Absolute magnetization: 51.1524 μB (∫|ρ↑−ρ↓|, with the PAW one-centre terms)
E sigma→0 (E₀):  -125670.174826 eV

Our DFT code, spin-polarised r²SCAN+U with U in eV of Fe 5.67, Pd 4.07, polymorph S10, seeded moments: nominal charges (some lines and columns)
Crystal: 50 atoms, lattice volume = 690.269 Å³
Starting moments: Σ|m| = 57.88 μB on 46 of 50 sites
SCF iter   1: dr2=2.47e4  M=29.403 μB ∫|m|=29.865 μB
SCF iter   2: dr2=3.86e3  M=29.292 μB ∫|m|=42.474 μB
SCF iter  14: F=-125638.177044 eV  dr2=4.42e1  M=47.792 μB ∫|m|=48.227 μB
SCF iter  26: F=-125670.178780 eV  dr2=3.56e-7  M=48.444 μB ∫|m|=51.167 μB
SCF converged after 26 iterations
Magnetization: 48.4444 μB (286.2222 up, 237.7778 down)
Absolute magnetization: 51.1665 μB (∫|ρ↑−ρ↓|, with the PAW one-centre terms)
E sigma→0 (E₀):  -125670.174402 eV

Our DFT code, spin-polarised r²SCAN+U with U in eV of Fe 5.67, Pd 4.07, polymorph S10, seeded moments: last state (some lines and columns)
Crystal: 50 atoms, lattice volume = 690.269 Å³
Starting moments: Σ|m| = 48.74 μB on 44 of 50 sites
SCF iter   1: dr2=2.53e4  M=32.350 μB ∫|m|=32.970 μB
SCF iter   2: dr2=3.59e3  M=36.912 μB ∫|m|=46.443 μB
SCF iter  45: F=-125670.178725 eV  dr2=1.03e-3  M=48.444 μB ∫|m|=51.162 μB
SCF iter  88: F=-125670.179424 eV  dr2=2.89e-5  M=48.444 μB ∫|m|=51.162 μB
SCF converged after 88 iterations
Magnetization: 48.4444 μB (286.2222 up, 237.7778 down)
Absolute magnetization: 51.1609 μB (∫|ρ↑−ρ↓|, with the PAW one-centre terms)
E sigma→0 (E₀):  -125670.174971 eV

Our DFT code, spin-polarised r²SCAN+U with U in eV of Fe 5.61, Pd 4.29, polymorph S5, seeded moments: free atoms (some lines and columns)
Crystal: 50 atoms, lattice volume = 673.830 Å³
Starting moments: Σ|m| = 60.64 μB on 46 of 50 sites
SCF iter   1: F=-103239.747693 eV  dr2=2.39e4  M=35.771 μB ∫|m|=35.961 μB
SCF iter   2: F=-122609.360822 eV  dr2=3.49e3  M=38.926 μB ∫|m|=45.960 μB
SCF iter   9: F=-125654.550168 eV  dr2=3.53e1  M=51.556 μB ∫|m|=51.721 μB
SCF iter  17: F=-125669.946748 eV  dr2=2.20e-6  M=49.330 μB ∫|m|=51.740 μB
SCF converged after 17 iterations
Magnetization: 49.3301 μB (286.6650 up, 237.3350 down)
Absolute magnetization: 51.7285 μB (∫|ρ↑−ρ↓|, with the PAW one-centre terms)
E sigma→0 (E₀):  -125669.941729 eV

Our DFT code, spin-polarised r²SCAN+U with U in eV of Fe 5.61, Pd 4.29, polymorph S5, seeded moments: nominal charges (some lines and columns)
Crystal: 50 atoms, lattice volume = 673.830 Å³
Starting moments: Σ|m| = 57.84 μB on 46 of 50 sites
SCF iter   1: dr2=2.32e4  M=31.052 μB ∫|m|=31.256 μB
SCF iter   2: dr2=3.74e3  M=31.661 μB ∫|m|=41.929 μB
SCF iter  14: F=-125648.186778 eV  dr2=2.99e1  M=51.707 μB ∫|m|=52.529 μB
SCF iter  26: F=-125670.029152 eV  dr2=2.18e-6  M=48.444 μB ∫|m|=51.220 μB
SCF converged after 26 iterations
Magnetization: 48.4444 μB (286.2222 up, 237.7778 down)
Absolute magnetization: 51.2200 μB (∫|ρ↑−ρ↓|, with the PAW one-centre terms)
E sigma→0 (E₀):  -125670.024670 eV

Our DFT code, spin-polarised r²SCAN+U with U in eV of Fe 5.61, Pd 4.29, polymorph S5, seeded moments: last state (some lines and columns)
Crystal: 50 atoms, lattice volume = 673.830 Å³
Starting moments: Σ|m| = 48.54 μB on 44 of 50 sites
SCF iter   1: dr2=2.41e4  M=32.970 μB ∫|m|=33.589 μB
SCF iter   2: dr2=3.42e3  M=39.147 μB ∫|m|=46.737 μB
SCF iter  36: F=-125670.004380 eV  dr2=5.26e-3  M=48.444 μB ∫|m|=51.281 μB
SCF iter  70: F=-125670.006718 eV  dr2=3.65e-5  M=48.444 μB ∫|m|=51.207 μB
SCF converged after 70 iterations
Magnetization: 48.4444 μB (286.2222 up, 237.7778 down)
Absolute magnetization: 51.2085 μB (∫|ρ↑−ρ↓|, with the PAW one-centre terms)
E sigma→0 (E₀):  -125669.996863 eV

Our DFT code, spin-polarised r²SCAN+U with U in eV of Fe 5.45, Pd 4.33, polymorph S6, seeded moments: free atoms (some lines and columns)
Crystal: 50 atoms, lattice volume = 675.840 Å³
Starting moments: Σ|m| = 60.66 μB on 46 of 50 sites
SCF iter   1: F=-102597.240380 eV  dr2=2.45e4  M=34.498 μB ∫|m|=34.721 μB
SCF iter   2: F=-122507.695205 eV  dr2=3.60e3  M=37.883 μB ∫|m|=46.157 μB
SCF iter  13: F=-125669.140454 eV  dr2=1.40e0  M=48.444 μB ∫|m|=49.541 μB
SCF iter  24: F=-125670.340007 eV  dr2=1.28e-6  M=48.444 μB ∫|m|=51.251 μB
SCF converged after 24 iterations
Magnetization: 48.4444 μB (286.2222 up, 237.7778 down)
Absolute magnetization: 51.2503 μB (∫|ρ↑−ρ↓|, with the PAW one-centre terms)
E sigma→0 (E₀):  -125670.335572 eV

Our DFT code, spin-polarised r²SCAN+U with U in eV of Fe 5.45, Pd 4.33, polymorph S6, seeded moments: nominal charges (some lines and columns)
Crystal: 50 atoms, lattice volume = 675.840 Å³
Starting moments: Σ|m| = 57.86 μB on 46 of 50 sites
SCF iter   1: dr2=2.37e4  M=31.462 μB ∫|m|=31.697 μB
SCF iter   2: dr2=3.77e3  M=33.679 μB ∫|m|=41.990 μB
SCF iter  14: F=-125649.742102 eV  dr2=2.79e1  M=48.000 μB ∫|m|=48.550 μB
SCF iter  26: F=-125670.338397 eV  dr2=1.37e-5  M=48.444 μB ∫|m|=51.238 μB
SCF converged after 26 iterations
Magnetization: 48.4444 μB (286.2222 up, 237.7778 down)
Absolute magnetization: 51.2378 μB (∫|ρ↑−ρ↓|, with the PAW one-centre terms)
E sigma→0 (E₀):  -125670.334008 eV

Our DFT code, spin-polarised r²SCAN+U with U in eV of Fe 5.45, Pd 4.33, polymorph S6, seeded moments: last state (some lines and columns)
Crystal: 50 atoms, lattice volume = 675.840 Å³
Starting moments: Σ|m| = 44.41 μB on 20 of 50 sites
SCF iter   1: dr2=2.46e4  M=29.973 μB ∫|m|=31.701 μB
SCF iter   2: dr2=3.59e3  M=34.222 μB ∫|m|=49.520 μB
SCF iter  10: F=-125659.718895 eV  dr2=2.18e1  M=48.445 μB ∫|m|=51.189 μB
SCF iter  19: F=-125670.337822 eV  dr2=8.87e-6  M=48.444 μB ∫|m|=51.224 μB
SCF converged after 19 iterations
Magnetization: 48.4444 μB (286.2222 up, 237.7778 down)
Absolute magnetization: 51.2240 μB (∫|ρ↑−ρ↓|, with the PAW one-centre terms)
E sigma→0 (E₀):  -125670.333499 eV

Our DFT code, spin-polarised r²SCAN+U with U in eV of Fe 5.58, Pd 3.94, polymorph S7, seeded moments: free atoms (some lines and columns)
Crystal: 50 atoms, lattice volume = 686.178 Å³
Starting moments: Σ|m| = 60.65 μB on 46 of 50 sites
SCF iter   1: F=-102007.646925 eV  dr2=2.51e4  M=33.575 μB ∫|m|=33.860 μB
SCF iter   2: F=-122135.778832 eV  dr2=3.98e3  M=36.828 μB ∫|m|=46.103 μB
SCF iter  13: F=-125670.764141 eV  dr2=4.78e-2  M=48.444 μB ∫|m|=50.646 μB
SCF iter  25: F=-125670.812428 eV  dr2=1.07e-5  M=48.444 μB ∫|m|=50.998 μB
SCF converged after 25 iterations
Magnetization: 48.4444 μB (286.2222 up, 237.7778 down)
Absolute magnetization: 51.0009 μB (∫|ρ↑−ρ↓|, with the PAW one-centre terms)
E sigma→0 (E₀):  -125670.808006 eV

Our DFT code, spin-polarised r²SCAN+U with U in eV of Fe 5.58, Pd 3.94, polymorph S7, seeded moments: nominal charges (some lines and columns)
Crystal: 50 atoms, lattice volume = 686.178 Å³
Starting moments: Σ|m| = 57.85 μB on 46 of 50 sites
SCF iter   1: dr2=2.44e4  M=31.162 μB ∫|m|=31.573 μB
SCF iter   2: dr2=4.17e3  M=33.747 μB ∫|m|=42.501 μB
SCF iter  19: F=-125316.210099 eV  dr2=3.91e2  M=36.271 μB ∫|m|=37.731 μB
SCF iter  36: F=-125669.391504 eV  dr2=7.39e-6  M=42.132 μB ∫|m|=47.105 μB
SCF converged after 36 iterations
Magnetization: 42.1319 μB (283.0660 up, 240.9340 down)
Absolute magnetization: 47.2707 μB (∫|ρ↑−ρ↓|, with the PAW one-centre terms)
E sigma→0 (E₀):  -125669.387206 eV

Our DFT code, spin-polarised r²SCAN+U with U in eV of Fe 5.58, Pd 3.94, polymorph S7, seeded moments: last state (some lines and columns)
Crystal: 50 atoms, lattice volume = 686.178 Å³
Starting moments: Σ|m| = 48.67 μB on 43 of 50 sites
SCF iter   1: dr2=2.53e4  M=31.773 μB ∫|m|=32.322 μB
SCF iter   2: dr2=3.91e3  M=37.361 μB ∫|m|=46.884 μB
SCF iter  13: F=-125656.785823 eV  dr2=2.53e1  M=49.831 μB ∫|m|=51.739 μB
SCF iter  24: F=-125670.744191 eV  dr2=1.54e-6  M=48.889 μB ∫|m|=51.128 μB
SCF converged after 24 iterations
Magnetization: 48.8891 μB (286.4446 up, 237.5554 down)
Absolute magnetization: 51.1209 μB (∫|ρ↑−ρ↓|, with the PAW one-centre terms)
E sigma→0 (E₀):  -125670.740280 eV

Our DFT code, spin-polarised r²SCAN+U with U in eV of Fe 5.88, Pd 4.26, polymorph S8, seeded moments: free atoms (some lines and columns)
Crystal: 50 atoms, lattice volume = 700.642 Å³
Starting moments: Σ|m| = 60.54 μB on 45 of 50 sites
SCF iter   1: F=-102080.176208 eV  dr2=2.51e4  M=34.771 μB ∫|m|=35.026 μB
SCF iter   2: F=-119430.977740 eV  dr2=6.71e3  M=37.134 μB ∫|m|=45.478 μB
SCF iter  16: F=-125295.849313 eV  dr2=4.13e2  M=41.710 μB ∫|m|=44.677 μB
SCF iter  31: F=-125659.553553 eV  dr2=4.41e-6  M=28.444 μB ∫|m|=35.169 μB
SCF converged after 31 iterations
Magnetization: 28.4444 μB (276.2222 up, 247.7778 down)
Absolute magnetization: 37.0109 μB (∫|ρ↑−ρ↓|, with the PAW one-centre terms)
E sigma→0 (E₀):  -125659.548792 eV

Our DFT code, spin-polarised r²SCAN+U with U in eV of Fe 5.88, Pd 4.26, polymorph S8, seeded moments: nominal charges (some lines and columns)
Crystal: 50 atoms, lattice volume = 700.642 Å³
Starting moments: Σ|m| = 57.74 μB on 45 of 50 sites
SCF iter   1: dr2=2.46e4  M=32.736 μB ∫|m|=33.056 μB
SCF iter   2: dr2=6.24e3  M=34.884 μB ∫|m|=42.752 μB
SCF iter  14: F=-123372.418625 eV  dr2=2.36e3  M=29.472 μB ∫|m|=36.553 μB
SCF iter  27: F=-125660.306224 eV  dr2=1.04e-5  M=35.556 μB ∫|m|=38.252 μB
SCF converged after 27 iterations
Magnetization: 35.5556 μB (279.7778 up, 244.2222 down)
Absolute magnetization: 39.2425 μB (∫|ρ↑−ρ↓|, with the PAW one-centre terms)
E sigma→0 (E₀):  -125660.299087 eV

Our DFT code, spin-polarised r²SCAN+U with U in eV of Fe 5.88, Pd 4.26, polymorph S8, seeded moments: last state (some lines and columns)
Crystal: 50 atoms, lattice volume = 700.642 Å³
Starting moments: Σ|m| = 48.44 μB on 42 of 50 sites
SCF iter   1: dr2=2.53e4  M=32.081 μB ∫|m|=32.584 μB
SCF iter   2: dr2=1.77e4  M=35.131 μB ∫|m|=38.611 μB
SCF iter  22: F=-125659.957355 eV  dr2=1.17e1  M=49.214 μB ∫|m|=50.189 μB
SCF iter  43: F=-125669.228657 eV  dr2=1.27e-5  M=48.889 μB ∫|m|=51.309 μB
SCF converged after 43 iterations
Magnetization: 48.8889 μB (286.4444 up, 237.5556 down)
Absolute magnetization: 51.3009 μB (∫|ρ↑−ρ↓|, with the PAW one-centre terms)
E sigma→0 (E₀):  -125669.225242 eV
